# Phonons of TaTlO3 in DFT: TaTlRuO5

Calculated with VASP (r²SCAN+rVV10) and phonopy.

## The displacements

| Run | Atom | Displacement (Å) | Energy above the undisplaced cell (meV) | Restoring force over displacement (eV/Å²) | Electronic steps |
| --- | --- | --- | --- | --- | --- |
| 1 | O 1 | 0.0173 −0.0100 −0.0000 | 2.44 | 11.335 | 9 |
| 2 | O 1 | 0.0173 0.0100 −0.0000 | 2.47 | 12.180 | 8 |
| 3 | O 1 | 0.0032 −0.0058 0.0189 | 3.75 | 21.722 | 8 |
| 4 | O 2 | 0.0173 −0.0100 −0.0000 | 2.41 | 11.613 | 8 |
| 5 | O 2 | 0.0173 0.0100 −0.0000 | 4.90 | 24.855 | 8 |
| 6 | O 2 | 0.0032 −0.0058 0.0189 | 1.23 | 6.689 | 8 |
| 7 | O 3 | 0.0173 −0.0100 −0.0000 | 4.78 | 22.626 | 8 |
| 8 | O 3 | 0.0173 0.0100 −0.0000 | 2.41 | 10.839 | 9 |
| 9 | O 3 | 0.0032 −0.0058 0.0189 | 0.95 | 6.985 | 9 |
| 10 | O 4 | 0.0173 −0.0100 −0.0000 | 1.18 | 4.813 | 8 |
| 11 | O 4 | 0.0173 0.0100 −0.0000 | 2.59 | 11.541 | 8 |
| 12 | O 4 | 0.0032 −0.0058 0.0189 | 3.72 | 21.927 | 8 |
| 13 | O 5 | 0.0173 −0.0100 −0.0000 | 2.17 | 11.184 | 8 |
| 14 | O 5 | 0.0173 0.0100 −0.0000 | 2.29 | 11.309 | 8 |
| 15 | O 5 | 0.0032 −0.0058 0.0189 | 1.42 | 7.301 | 8 |
| 16 | O 9 | 0.0173 −0.0100 −0.0000 | 2.13 | 10.189 | 8 |
| 17 | O 9 | 0.0173 0.0100 −0.0000 | 1.08 | 5.260 | 8 |
| 18 | O 9 | 0.0032 −0.0058 0.0189 | 2.16 | 12.830 | 9 |
| 19 | Ta 25 | 0.0173 −0.0100 −0.0000 | 4.65 | 22.815 | 8 |
| 20 | Ta 25 | 0.0173 0.0100 −0.0000 | 5.11 | 25.079 | 9 |
| 21 | Ta 25 | 0.0032 −0.0058 0.0189 | 5.83 | 28.685 | 9 |
| 22 | Ta 26 | 0.0173 −0.0100 −0.0000 | 4.69 | 22.988 | 8 |
| 23 | Ta 26 | 0.0173 0.0100 −0.0000 | 4.65 | 22.782 | 8 |
| 24 | Ta 26 | 0.0032 −0.0058 0.0189 | 5.63 | 27.662 | 9 |
| 25 | Ta 27 | 0.0173 −0.0100 −0.0000 | 5.20 | 25.568 | 8 |
| 26 | Ta 27 | 0.0173 0.0100 −0.0000 | 5.12 | 25.131 | 8 |
| 27 | Ta 27 | 0.0032 −0.0058 0.0189 | 5.22 | 25.660 | 8 |
| 28 | Ta 29 | 0.0173 −0.0100 −0.0000 | 5.30 | 25.792 | 9 |
| 29 | Ta 29 | 0.0032 −0.0058 0.0189 | 5.83 | 28.583 | 8 |
| 30 | Tl 33 | 0.0173 −0.0100 −0.0000 | 0.72 | 2.189 | 8 |
| 31 | Tl 33 | 0.0173 0.0100 −0.0000 | 0.91 | 2.655 | 8 |
| 32 | Tl 33 | 0.0032 −0.0058 0.0189 | 1.20 | 2.886 | 9 |
| 33 | Tl 34 | 0.0173 −0.0100 −0.0000 | 0.77 | 3.347 | 9 |
| 34 | Tl 34 | 0.0173 0.0100 −0.0000 | 0.69 | 2.957 | 9 |
| 35 | Tl 34 | 0.0032 −0.0058 0.0189 | 0.32 | 1.080 | 8 |
| 36 | Tl 35 | 0.0173 −0.0100 −0.0000 | 0.17 | 1.879 | 8 |
| 37 | Tl 35 | 0.0032 −0.0058 0.0189 | 0.48 | 2.809 | 9 |
| 38 | O 1 | −0.0173 0.0100 0.0000 | 2.19 | 10.861 | 8 |
| 39 | O 1 | −0.0173 −0.0100 0.0000 | 2.50 | 11.737 | 8 |
| 40 | O 1 | −0.0032 0.0058 −0.0189 | 5.30 | 22.583 | 9 |
| 41 | O 2 | −0.0173 0.0100 0.0000 | 2.34 | 11.178 | 8 |
| 42 | O 2 | −0.0173 −0.0100 0.0000 | 5.22 | 24.816 | 8 |
| 43 | O 2 | −0.0032 0.0058 −0.0189 | 1.66 | 6.792 | 8 |
| 44 | O 3 | −0.0173 0.0100 0.0000 | 4.45 | 22.632 | 8 |
| 45 | O 3 | −0.0173 −0.0100 0.0000 | 2.04 | 10.439 | 8 |
| 46 | O 3 | −0.0032 0.0058 −0.0189 | 2.03 | 6.957 | 8 |
| 47 | O 4 | −0.0173 0.0100 0.0000 | 0.95 | 4.843 | 9 |
| 48 | O 4 | −0.0173 −0.0100 0.0000 | 2.31 | 12.009 | 8 |
| 49 | O 4 | −0.0032 0.0058 −0.0189 | 5.43 | 22.848 | 8 |
| 50 | O 5 | −0.0173 0.0100 0.0000 | 2.41 | 10.763 | 8 |
| 51 | O 5 | −0.0173 −0.0100 0.0000 | 2.34 | 10.865 | 8 |
| 52 | O 5 | −0.0032 0.0058 −0.0189 | 1.70 | 7.336 | 8 |
| 53 | O 9 | −0.0173 0.0100 0.0000 | 2.23 | 10.622 | 9 |
| 54 | O 9 | −0.0173 −0.0100 0.0000 | 1.21 | 5.262 | 8 |
| 55 | O 9 | −0.0032 0.0058 −0.0189 | 3.29 | 13.490 | 8 |
| 56 | Ta 29 | −0.0173 0.0100 0.0000 | 5.22 | 25.865 | 8 |
| 57 | Ta 29 | −0.0032 0.0058 −0.0189 | 5.83 | 28.788 | 9 |
| 58 | Tl 33 | −0.0173 0.0100 0.0000 | 0.34 | 2.209 | 8 |
| 59 | Tl 33 | −0.0173 −0.0100 0.0000 | 0.32 | 2.563 | 8 |
| 60 | Tl 33 | −0.0032 0.0058 −0.0189 | 0.15 | 2.921 | 8 |
| 61 | Tl 35 | −0.0173 0.0100 0.0000 | 0.77 | 1.862 | 8 |
| 62 | Tl 35 | −0.0032 0.0058 −0.0189 | 0.83 | 2.826 | 9 |
| 63 | Ta 25 | −0.0173 0.0100 0.0000 | 4.65 | 22.818 | 8 |
| 64 | Ta 25 | −0.0173 −0.0100 0.0000 | 5.11 | 25.077 | 9 |
| 65 | Ta 25 | −0.0032 0.0058 −0.0189 | 5.83 | 28.692 | 8 |
| 66 | Ta 26 | −0.0173 0.0100 0.0000 | 4.69 | 22.985 | 8 |
| 67 | Ta 26 | −0.0173 −0.0100 0.0000 | 4.65 | 22.780 | 9 |
| 68 | Ta 26 | −0.0032 0.0058 −0.0189 | 5.63 | 27.659 | 9 |
| 69 | Ta 27 | −0.0173 0.0100 0.0000 | 5.20 | 25.564 | 8 |
| 70 | Ta 27 | −0.0173 −0.0100 0.0000 | 5.12 | 25.135 | 8 |
| 71 | Ta 27 | −0.0032 0.0058 −0.0189 | 5.23 | 25.662 | 8 |
| 72 | Tl 34 | −0.0173 0.0100 0.0000 | 0.77 | 3.344 | 8 |
| 73 | Tl 34 | −0.0173 −0.0100 0.0000 | 0.69 | 2.953 | 8 |
| 74 | Tl 34 | −0.0032 0.0058 −0.0189 | 0.32 | 1.079 | 9 |

## The run that the report quotes

```
DAV:   2    -0.106568300918E+04    0.33005E-01   -0.83159E-01  7520   0.470E+00    0.722E+01
DAV:   3    -0.106569729740E+04   -0.14288E-01   -0.23006E-01  6712   0.224E+00    0.724E+00
DAV:   4    -0.106568231223E+04    0.14985E-01   -0.91186E-02  7152   0.138E+00    0.126E+00
DAV:   5    -0.106568186217E+04    0.45005E-03   -0.63850E-03  7664   0.375E-01    0.359E-01
DAV:   6    -0.106568185704E+04    0.51339E-05   -0.64065E-04  7256   0.118E-01    0.112E-01
DAV:   7    -0.106568185302E+04    0.40212E-05   -0.76775E-05  7024   0.433E-02    0.130E-02
DAV:   8    -0.106568185370E+04   -0.68158E-06   -0.92720E-06  5416   0.174E-02
   1 F= -.10656819E+04 E0= -.10656819E+04  d E =-.646973E-39
```

```
  FREE ENERGIE OF THE ION-ELECTRON SYSTEM (eV)
  ---------------------------------------------------
  free  energy   TOTEN  =     -1065.68185370 eV

  energy  without entropy=    -1065.68185370  energy(sigma->0) =    -1065.68185370
 POSITION                                       TOTAL-FORCE (eV/Angst)
 -----------------------------------------------------------------------------------
      8.09502     -5.60491      8.01464         0.025922      0.008765      0.084730
     13.22143     -4.25365     11.87349        -0.003012      0.026844     -0.033914
      6.70532     -3.28044     11.80383        -0.013531      0.013748     -0.005469
     10.49917     -4.25099      7.99800        -0.010389     -0.024667      0.087812
     10.27750     -1.87887      6.47888         0.005073     -0.004448      0.015024
     10.30319     -1.91693      1.89323         0.002153      0.010284     -0.065183
      8.91350     -4.24140      5.68242        -0.009511     -0.000319      0.043260
      8.90634     -4.25099     10.34235         0.035458     -0.024043     -0.075703
      4.04919     -3.27825      8.03992         0.000801      0.022930      0.072434
      9.12802     -1.87887     11.86147        -0.009618     -0.006285     -0.015566
      8.92209      0.49273      5.75805         0.005806     -0.006636      0.027078
      2.34130     -3.27825     10.31237         0.011911      0.019198     -0.057501
      6.18409     -4.25365      6.46686        -0.003081      0.011126      0.002204
     12.76488     -0.48267      1.91255         0.017579      0.015896     -0.000717
      5.97816     -1.88205      0.36344         0.001307      0.003356     -0.005456
     11.05699     -0.48267      4.18499        -0.004371      0.018228      0.016089
      6.19984      0.49006      1.88256         0.019193     -0.019141      0.010210
      6.19268      0.48048      6.54249         0.009768     -0.000510     -0.017329
      4.82868     -1.88205      5.74603        -0.005980      0.004216      0.004763
      4.80299     -1.84399     10.33169        -0.003118      0.022900     -0.175298
      4.60701      0.49006      4.22691         0.005586     -0.019400      0.001941
      8.40086     -0.48048      0.42108         0.007483      0.011170     -0.066624
      1.88475      0.49273      0.35142        -0.010515      0.011450     -0.059690
      7.01116      1.84399      4.21028         0.029177     -0.005503      0.003938
      5.34169     -1.87466     12.21500         0.089776     -0.136681      0.550934
      6.50751      0.00000     -0.00597        -0.054829      0.026645      0.072749
      4.29934     -3.76092      6.11544         0.003274     -0.010599     -0.062031
      0.00000      0.00000      0.00000         0.090226      0.008838      0.090550
      9.70276     -5.61946      9.17018        -0.154533      0.003953     -0.116050
      1.04558     -1.88046      6.11842        -0.009949     -0.002391     -0.065560
      5.40342      1.85854      3.05474        -0.152003     -0.004917     -0.115536
      4.29934      0.00000      6.11544         0.006799      0.011865     -0.064493
     12.77671     -3.23603      9.28568         0.001163      0.012325     -0.048545
      3.25375     -1.88046     -0.00298        -0.003828      0.027561      0.008805
      9.70276     -1.77027      9.17018        -0.000568     -0.028868     -0.000799
      8.47738     -0.52489      3.17024         0.011832     -0.020304     -0.048338
      7.55309     -1.88046      6.11246         0.001194      0.002846     -0.002831
      6.62880     -3.23603      9.05467         0.039578     -0.029464      0.005580
      5.40342     -1.99066      3.05474        -0.000615      0.029619     -0.000899
      2.32947     -0.52489      2.93923         0.028392      0.020412      0.005433
 -----------------------------------------------------------------------------------
    total drift:                                0.000074     -0.000106     -0.000625
```

## Frequencies at the wave vectors that the supercell holds, in THz

Further known sources of error: the phonons' missing dipole–dipole term.
